# Thermal conductivity of the lattice: LiAgH2O2, polymorph S33

The nominal charges in LiAgH2O2 are Li +1, Ag +1, H +1 and O -2.

Thermal conductivity of the lattice of polymorph S33, from three-phonon and isotope scattering in the learned potential (phono3py, relaxation times, with the terms between branches)
| T (K) | Mean over directions (W/(m K)) | Share from coherence between branches |
| --- | --- | --- |
| 100 | 6.41 | 7% |
| 200 | 3.46 | 24% |
| 300 | 2.71 | 38% |
| 600 | 2.07 | 61% |
| 900 | 1.86 | 71% |

At 300 K, in W/(m K)
| Mean | Error bar | Along a | Along b | Along c | Mean with 30 nm grains |
| --- | --- | --- | --- | --- | --- |
| 2.7 | ±0.7 | 2.34 | 3.48 | 2.43 | 2.21 |

Sources of the error bar of S33, added in quadrature
| Source | Arithmetic | Change (W/(m K)) |
| --- | --- | --- |
| Mesh, carried on to an endless one | (2.707 − 2.494)/(∛(90/40) − 1) | 0.686 |
| Range of the constants | 2.565 − 2.494 | 0.071 |

Diffusivity κ/C and effusivity √(κC) of S33, from the mean conductivity and the harmonic heat capacity
| T (K) | κ (W/(m K)) | C (MJ/(m³ K)) | Diffusivity (mm²/s) | Effusivity (W √s/(m² K)) |
| --- | --- | --- | --- | --- |
| 100 | 6.41 | 1.20 | 5.33 | 2780 |
| 300 | 2.71 | 2.69 | 1.01 | 2700 |
| 600 | 2.07 | 3.44 | 0.601 | 2660 |

The modes of S33 at 300 K, with medians weighted by the heat carried as particles
| Median frequency (THz) | Speed (km/s) | Lifetime (ps) | Mean free path (nm) |
| --- | --- | --- | --- |
| 1.6 | 1.84 | 6.8 | 10 |

Anharmonicity of S33
| T (K) | Width ÷ frequency, capped at 100%, mean by heat capacity | Heat capacity in overdamped modes | Anharmonic share of the rms force |
| --- | --- | --- | --- |
| 100 | 0.7% | 0.0% | 48% |
| 300 | 3.2% | 0.0% | 53% |
| 600 | 6.6% | 0.0% | 57% |

Limits and warnings
The bar is the mean's alone, and covers the mesh and the range of the third-order constants, but those constants weren't tested against DFT for S33. It doesn't cover the harmonic supercell's size, four-phonon scattering, the shift of frequencies with temperature or defects, which may matter more.
In S33 48% of the rms force at 100 K isn't harmonic, so its values at that temperature and above are rough.
No separate long-range electric term is added to the phonons, so the splitting of longitudinal from transverse optical modes is missing at Γ and rough near it.
The values are for a perfect crystal, and assume that the phase survives at each temperature.

Wall time and hardware
The test of anharmonicity, the third-order constants and phono3py's three runs, in the learned potential, for S33 (48 atoms in the cell): 1,686 s on one H100 and 20 CPU cores, both shared with up to five other calculations.


